# Thermal expansion and heat capacity: Fe5Pd4O2F14, polymorph S6

The nominal charges in Fe5Pd4O2F14 are Fe +2, Pd +2, O -2 and F -1.

Thermal expansion and heat capacity of polymorph S6, from harmonic phonons in the learned potential
| At 300 K | Value | Error bar | The bar covers |
| --- | --- | --- | --- |
| Volume expansion, first order (10⁻⁶/K) | 49.8 | ±6.5 | supercell, mesh and strain; the two theories |
| Volume expansion, quasi-harmonic over volume (10⁻⁶/K) | 56.3 | ±6.5 | the two theories; the fit's range |
| Grüneisen parameter, αBV/Cv | 0.55 | ±0.07 | supercell, mesh and strain; the two theories |
| Cp (J/(K mol of atoms)) | 21.01 | ±0.05 | supercell, mesh and strain; the expansion's bar |
| Vibrational entropy (J/(K mol of atoms)) | 24.39 | ±0.01 | supercell, mesh and strain |
| Static bulk modulus (GPa) | 27.3 | ±0.1 | supercell, mesh and strain |
| Bulk modulus, quasi-harmonic over volume (GPa) | 25.0 | ±0.3 | the fit's range |
| Cp (J/(g K)) | 0.524 | ±0.001 | supercell, mesh and strain; the expansion's bar |
| Debye temperature of the hot limit, from the mean square frequency (K) | 611 | not calculated | nothing |

Linear expansion of S6 at 300 K, to first order (10⁻⁶/K)
| Run | Along a | Along b | Along c | Least principal value | Middle | Greatest |
| --- | --- | --- | --- | --- | --- | --- |
| Main | 6.6 | 16.0 | 24.9 | 5.5 | 16.4 | 28.0 |
| Repeated with other settings | 6.7 | 16.1 | 24.7 | 5.6 | 16.5 | 27.8 |

Against temperature
| T (K) | Volume expansion, first order (10⁻⁶/K) | Volume expansion, quasi-harmonic over volume (10⁻⁶/K) | Cp, first order (J/(g K)) | Bulk modulus, quasi-harmonic over volume (GPa) |
| --- | --- | --- | --- | --- |
| 100 | 27.3 | 29.7 | 0.258 | 26.3 |
| 200 | 44.1 | 48.5 | 0.440 | 25.7 |
| 300 | 49.8 | 56.3 | 0.524 | 25.0 |
| 400 | 52.2 | 60.9 | 0.565 | 24.3 |
| 600 | 54.1 | 67.8 | 0.602 | 22.9 |
| 900 | 55.0 | 78.0 | 0.624 | 20.5 |

Sources of the error bar on the first-order volume expansion of S6, added in quadrature
| Source | Arithmetic | Change (10⁻⁶/K) |
| --- | --- | --- |
| supercell, mesh and strain | 49.88 − 49.82 | 0.06 |
| the two theories | 56.33 − 49.82 | 6.51 |

Limits and warnings
No bar covers anharmonicity beyond the quasi-harmonic level or the functional's error.
The potential has no spins, so magnetic order, its heat capacity and its coupling to the lattice are left out.
For Fe in S6 41% of the rms force isn't harmonic at 600 K, so that element's motion is rough from there.
No separate long-range electric term is added to the phonons, so the splitting of longitudinal from transverse optical modes is missing at Γ and rough near it.
Values above room temperature assume that the phase survives. The electrons' heat capacity is left out.

Wall time and hardware
The relaxation and the phonons at rest, under strain and at each volume, with their tests, in the learned potential, for S6 (50 atoms in the cell): 132 s on one H100 and 20 CPU cores, both shared with up to five other calculations.


The route over volume fits a parabola to the phonons' free energy and entropy. On the same volumes, other polynomials give:
| T (K) | Fit | Volume expansion (10⁻⁶/K) | Bulk modulus (GPa) |
| --- | --- | --- | --- |
| 900 | Parabola, as above | 78.0 | 20.5 |
| 900 | Cubic | 101.5 | 16.5 |
| 900 | Quartic | 96.8 | 17.2 |
So these quasi-harmonic values hang on the fit's order, which no bar covers. The higher orders also follow the noise more, so they
  don't replace the parabola's.